# A search under pressure: Zn3BP3O12

DFT here is VASP in r²SCAN+rVV10.

S22 at 15 GPa, as DFT relaxed it:
P1; a 6.263, b 7.946, c 8.362, α 67.6, β 70.5, γ 75.1
Zn 0.954 0.002 0.527
Zn 0.576 0.666 0.337
Zn 0.420 0.461 0.137
Zn 0.400 0.102 0.035
Zn 0.118 0.678 0.872
Zn 0.917 0.521 0.686
B 0.918 0.073 0.154
B 0.454 0.121 0.669
P 0.021 0.096 0.822
P 0.931 0.367 0.212
P 0.599 0.791 0.888
P 0.478 0.054 0.374
P 0.481 0.429 0.714
P 0.069 0.746 0.322
O 0.104 0.497 0.107
O 0.627 0.954 0.703
O 0.372 0.138 0.524
O 0.579 0.862 0.036
O 0.948 0.276 0.699
O 0.810 0.646 0.869
O 0.975 0.248 0.390
O 0.682 0.458 0.231
O 0.978 0.253 0.083
O 0.888 0.716 0.264
O 0.741 0.044 0.325
O 0.397 0.876 0.424
O 0.633 0.573 0.595
O 0.125 0.947 0.197
O 0.866 0.043 0.014
O 0.988 0.762 0.511
O 0.404 0.196 0.214
O 0.287 0.608 0.313
O 0.517 0.342 0.900
O 0.230 0.511 0.724
O 0.551 0.278 0.624
O 0.393 0.705 0.922
O 0.266 0.096 0.836
O 0.040 0.941 0.751
Zn has 4 to 6 O at 1.86–2.34 Å; B has 4 O at 1.40–1.48 Å; P has 4 O at 1.47–1.59 Å.

VASP's OSZICAR for S22 at 15 GPa, and the stress from its OUTCAR, to which the script adds a correction for the finite basis (the Pulay stress):
       N       E                     dE             d eps       ncg     rms          rms(c)
DAV:   1    -0.340340972511E+03   -0.34034E+03   -0.78599E+00 11432   0.295E+01    0.350E+00
DAV:   2    -0.340134713276E+03    0.20626E+00   -0.12196E+00 10392   0.294E+01    0.214E+00
DAV:   3    -0.340140666668E+03   -0.59534E-02   -0.25248E-01 12320   0.614E+00    0.150E+00
DAV:   4    -0.340141009703E+03   -0.34304E-03   -0.23513E-02 11416   0.418E+00    0.588E-01
DAV:   5    -0.340140580804E+03    0.42890E-03   -0.61458E-03 11344   0.178E+00    0.826E-02
DAV:   6    -0.340140762867E+03   -0.18206E-03   -0.19327E-03 10416   0.678E-01    0.503E-02
DAV:   7    -0.340140767294E+03   -0.44270E-05   -0.36822E-04  8832   0.498E-01    0.187E-02
DAV:   8    -0.340140753077E+03    0.14216E-04   -0.76193E-05  7824   0.223E-01    0.675E-03
DAV:   9    -0.340140752108E+03    0.96894E-06   -0.15379E-05  5104   0.957E-02
   1 F= -.34014075E+03 E0= -.34014075E+03  d E =-.501115E-23
  in kB     146.58326   146.86087   146.87128     0.12278    -0.15784     0.08968
  external pressure =      146.77 kB  Pullay stress =        0.00 kB

S4 at 15 GPa, as DFT relaxed it:
Pc; a 4.378, b 14.436, c 5.941, α 90.0, β 106.0, γ 90.0
Zn 2a 0.371 0.261 0.464
Zn 2a 0.205 0.961 0.267
Zn 2a 0.314 0.463 0.733
B 2a 0.754 0.245 0.100
P 2a 0.150 0.747 0.349
P 2a 0.696 0.907 0.809
P 2a 0.768 0.407 0.314
O 2a 0.922 0.983 0.931
O 2a 0.184 0.169 0.715
O 2a 0.886 0.158 0.187
O 2a 0.572 0.145 0.483
O 2a 0.434 0.952 0.619
O 2a 0.411 0.253 0.090
O 2a 0.814 0.263 0.880
O 2a 0.020 0.480 0.401
O 2a 0.207 0.666 0.209
O 2a 0.935 0.684 0.761
O 2a 0.598 0.619 0.994
O 2a 0.532 0.439 0.091
Zn has 4 or 5 O at 1.89–2.11 Å; B has 4 O at 1.42–1.49 Å; P has 4 O at 1.49–1.57 Å.

VASP's OSZICAR for S4 at 15 GPa, and the stress from its OUTCAR, to which the script adds a correction for the finite basis (the Pulay stress):
       N       E                     dE             d eps       ncg     rms          rms(c)
DAV:   1    -0.340410602296E+03   -0.34041E+03   -0.77276E+00 16752   0.304E+01    0.351E+00
DAV:   2    -0.340198871474E+03    0.21173E+00   -0.12738E+00 15320   0.309E+01    0.218E+00
DAV:   3    -0.340202440039E+03   -0.35686E-02   -0.27577E-01 18032   0.801E+00    0.154E+00
DAV:   4    -0.340203350341E+03   -0.91030E-03   -0.32549E-02 16456   0.483E+00    0.528E-01
DAV:   5    -0.340202888072E+03    0.46227E-03   -0.72100E-03 16296   0.210E+00    0.984E-02
DAV:   6    -0.340203133952E+03   -0.24588E-03   -0.27361E-03 15520   0.754E-01    0.518E-02
DAV:   7    -0.340203162896E+03   -0.28944E-04   -0.60123E-04 12680   0.665E-01    0.238E-02
DAV:   8    -0.340203135567E+03    0.27329E-04   -0.14030E-04 12776   0.305E-01    0.660E-03
DAV:   9    -0.340203134067E+03    0.15000E-05   -0.13250E-05  7696   0.990E-02
   1 F= -.34020313E+03 E0= -.34020313E+03  d E =-.221556E-19
  in kB     146.11163   146.16664   145.88690     0.00000     0.00000     0.15578
  external pressure =      146.06 kB  Pullay stress =        0.00 kB

P1 at 15 GPa, as DFT relaxed it:
P1; a 5.084, b 6.283, c 6.418, α 106.2, β 100.3, γ 111.1
Zn 0.616 0.368 0.074
Zn 0.115 0.478 0.890
Zn 0.448 0.314 0.505
B 0.591 0.015 0.668
P 0.984 0.972 0.957
P 0.683 0.939 0.265
P 0.072 0.600 0.456
O 0.276 0.879 0.546
O 0.772 0.979 0.516
O 0.662 0.270 0.759
O 0.541 0.675 0.102
O 0.760 0.562 0.455
O 0.193 0.193 0.925
O 0.049 0.491 0.206
O 0.034 0.752 0.892
O 0.665 0.926 0.843
O 0.199 0.473 0.591
O 0.523 0.093 0.231
O 0.998 0.051 0.223
Zn has 5 or 6 O at 1.91–2.31 Å; B has 4 O at 1.42–1.48 Å; P has 4 O at 1.46–1.62 Å.

VASP's OSZICAR for P1 at 15 GPa, and the stress from its OUTCAR, to which the script adds a correction for the finite basis (the Pulay stress):
       N       E                     dE             d eps       ncg     rms          rms(c)
DAV:   1    -0.169695421419E+03   -0.16970E+03   -0.36153E+00 11976   0.225E+01    0.248E+00
DAV:   2    -0.169590593710E+03    0.10483E+00   -0.61004E-01 12616   0.261E+01    0.157E+00
DAV:   3    -0.169594371559E+03   -0.37778E-02   -0.11271E-01 14784   0.432E+00    0.110E+00
DAV:   4    -0.169594455937E+03   -0.84378E-04   -0.63450E-03 13824   0.103E+00    0.398E-01
DAV:   5    -0.169594205190E+03    0.25075E-03   -0.13458E-03 13776   0.563E-01    0.604E-02
DAV:   6    -0.169594227603E+03   -0.22413E-04   -0.36567E-04 14656   0.234E-01    0.334E-02
DAV:   7    -0.169594221054E+03    0.65498E-05   -0.73958E-05 11768   0.795E-02    0.142E-02
DAV:   8    -0.169594218289E+03    0.27642E-05   -0.23492E-06  5800   0.342E-02
   1 F= -.16959422E+03 E0= -.16959422E+03  d E =-.810192E-19
  in kB     147.89801   148.12348   148.35618     0.19124    -0.08693    -0.07686
  external pressure =      148.13 kB  Pullay stress =        0.00 kB

S1 at 15 GPa, as DFT relaxed it:
Cc; a 6.424, b 13.829, c 8.438, α 90.0, β 102.7, γ 90.0
Zn 4a 0.014 0.492 0.713
Zn 4a 0.713 0.224 0.557
Zn 4a 0.308 0.295 0.682
B 4a 0.661 0.498 0.921
P 4a 0.928 0.006 0.625
P 4a 0.813 0.331 0.882
P 4a 0.417 0.149 0.913
O 4a 0.012 0.284 0.551
O 4a 0.349 0.056 0.000
O 4a 0.974 0.035 0.966
O 4a 0.398 0.255 0.486
O 4a 0.282 0.434 0.681
O 4a 0.559 0.116 0.805
O 4a 0.006 0.382 0.846
O 4a 0.645 0.305 0.733
O 4a 0.703 0.401 0.983
O 4a 0.216 0.201 0.824
O 4a 0.148 0.005 0.748
O 4a 0.831 0.103 0.611
Zn has 4 or 5 O at 1.86–2.23 Å; B has 4 O at 1.43–1.48 Å; P has 4 O at 1.47–1.59 Å.

VASP's OSZICAR for S1 at 15 GPa, and the stress from its OUTCAR, to which the script adds a correction for the finite basis (the Pulay stress):
       N       E                     dE             d eps       ncg     rms          rms(c)
DAV:   1    -0.340367986620E+03   -0.34037E+03   -0.76621E+00 10200   0.322E+01    0.352E+00
DAV:   2    -0.340149029241E+03    0.21896E+00   -0.12499E+00  9240   0.308E+01    0.214E+00
DAV:   3    -0.340153261940E+03   -0.42327E-02   -0.28144E-01 11032   0.761E+00    0.152E+00
DAV:   4    -0.340154294910E+03   -0.10330E-02   -0.31509E-02  9824   0.436E+00    0.661E-01
DAV:   5    -0.340153710428E+03    0.58448E-03   -0.81789E-03  9608   0.229E+00    0.135E-01
DAV:   6    -0.340153896779E+03   -0.18635E-03   -0.26291E-03  9536   0.959E-01    0.520E-02
DAV:   7    -0.340153935205E+03   -0.38426E-04   -0.44498E-04  9256   0.461E-01    0.222E-02
DAV:   8    -0.340153926397E+03    0.88081E-05   -0.11589E-04  7600   0.241E-01    0.847E-03
DAV:   9    -0.340153928162E+03   -0.17647E-05   -0.24003E-05  5112   0.981E-02
   1 F= -.34015393E+03 E0= -.34015393E+03  d E =-.351710E-17
  in kB     148.44139   149.06170   148.77291    -0.00000     0.00000    -0.17555
  external pressure =      148.76 kB  Pullay stress =        0.00 kB

Zn3P2O8 at 15 GPa, as DFT relaxed it:
C2/m; a 9.155, b 5.684, c 4.870, α 90.0, β 110.9, γ 90.0
Zn 4g 0.000 0.727 0.000
Zn 2c 0.000 0.000 0.500
P 4i 0.813 0.500 0.364
O 8j 0.870 0.278 0.257
O 4i 0.860 0.500 0.697
O 4i 0.370 0.500 0.764
Zn has 6 O at 2.01–2.08 Å; P has 4 O at 1.52–1.56 Å.

VASP's OSZICAR for Zn3P2O8 at 15 GPa, and the stress from its OUTCAR, to which the script adds a correction for the finite basis (the Pulay stress):
       N       E                     dE             d eps       ncg     rms          rms(c)
DAV:   1    -0.116499359963E+03   -0.11650E+03   -0.30996E+00  8040   0.200E+01    0.178E+00
DAV:   2    -0.116483372269E+03    0.15988E-01   -0.28719E-01  8510   0.209E+01    0.132E+00
DAV:   3    -0.116486016097E+03   -0.26438E-02   -0.47592E-02 10104   0.294E+00    0.872E-01
DAV:   4    -0.116485033538E+03    0.98256E-03   -0.42613E-03 10152   0.173E+00    0.657E-02
DAV:   5    -0.116485183057E+03   -0.14952E-03   -0.10108E-03  9640   0.973E-01    0.699E-02
DAV:   6    -0.116485145802E+03    0.37255E-04   -0.11866E-04  9920   0.172E-01    0.185E-02
DAV:   7    -0.116485156599E+03   -0.10797E-04   -0.14938E-05  5864   0.460E-02    0.185E-02
DAV:   8    -0.116485161241E+03   -0.46427E-05   -0.47701E-06  4432   0.323E-02    0.569E-03
DAV:   9    -0.116485164175E+03   -0.29334E-05   -0.18283E-06  4064   0.237E-02
   1 F= -.11648516E+03 E0= -.11648516E+03  d E =-.529615E-19
  in kB     147.72817   146.91998   147.34242     0.00000    -0.00000     0.24908
  external pressure =      147.33 kB  Pullay stress =        0.00 kB

BPO4 at 15 GPa, as DFT relaxed it:
P3121; a 4.244, b 4.244, c 9.665, α 90.0, β 90.0, γ 120.0
B 3a 0.451 0.451 0.000
P 3b 0.451 0.451 0.500
O 6c 0.606 0.709 0.377
O 6c 0.912 0.305 0.783
B has 4 O at 1.44–1.45 Å; P has 4 O at 1.51–1.52 Å.

VASP's OSZICAR for BPO4 at 15 GPa, and the stress from its OUTCAR, to which the script adds a correction for the finite basis (the Pulay stress):
       N       E                     dE             d eps       ncg     rms          rms(c)
DAV:   1    -0.161773366692E+03   -0.16177E+03   -0.40474E+00  3352   0.202E+01    0.205E+00
DAV:   2    -0.161760579906E+03    0.12787E-01   -0.15285E-01  3648   0.248E+00    0.153E+00
DAV:   3    -0.161758550265E+03    0.20296E-02   -0.56803E-02  3536   0.126E+00    0.380E-01
DAV:   4    -0.161757527845E+03    0.10224E-02   -0.47288E-03  3848   0.620E-01    0.198E-01
DAV:   5    -0.161757510849E+03    0.16996E-04   -0.94944E-04  4064   0.203E-01    0.778E-02
DAV:   6    -0.161757465481E+03    0.45369E-04   -0.22375E-04  3944   0.132E-01    0.379E-02
DAV:   7    -0.161757452036E+03    0.13444E-04   -0.74892E-06  2176   0.234E-02    0.369E-03
DAV:   8    -0.161757453176E+03   -0.11399E-05   -0.13652E-06  2016   0.104E-02
   1 F= -.16175745E+03 E0= -.16175745E+03  d E =-.176207E-15
  in kB     146.72721   146.72721   147.23293     0.00000    -0.00000     0.00000
  external pressure =      146.90 kB  Pullay stress =        0.00 kB
